# Local structure and the atoms' vibrations: CaAlSClO, polymorph S6

The nominal charges in CaAlSClO are Ca +2, Al +3, S -2, Cl -1 and O -2.

Local structure and the atoms' vibrations of polymorph S6: near contacts, from the learned potential's harmonic phonons
| Pair | Contacts in the primitive cell | Mean length (Å) | Static variance (Å²) | Thermal σ² at 20 K (Å²) | At 300 K | Range of lengths (Å) | Range of σ² at 300 K |
| --- | --- | --- | --- | --- | --- | --- | --- |
| Al–O | 36 | 1.803 | 0.0002 | 0.0025 | 0.0029 | 1.776 to 1.844 | 0.0026 to 0.0035 |
| Ca–O from 3.22 Å | 2 | 3.282 | 0.0040 | 0.0084 | 0.0354 | 3.218 to 3.345 | 0.0308 to 0.0400 |
| Ca–O from 3.64 Å | 4 | 3.780 | 0.0143 | 0.0073 | 0.0224 | 3.638 to 3.925 | 0.0220 to 0.0230 |
| Al–S | 12 | 2.157 | 0.0005 | 0.0022 | 0.0027 | 2.101 to 2.186 | 0.0023 to 0.0030 |
| S–Cl | 21 | 3.650 | 0.0272 | 0.0057 | 0.0198 | 3.318 to 3.888 | 0.0138 to 0.0254 |
| Ca–S from 2.62 Å | 33 | 2.796 | 0.0077 | 0.0041 | 0.0095 | 2.621 to 3.011 | 0.0052 to 0.0216 |
| Ca–S from 3.37 Å | 1 | 3.374 | 0.0000 | 0.0118 | 0.0847 | 3.374 to 3.374 | 0.0847 to 0.0847 |
| Cl–Cl | 42 | 3.878 | 0.0539 | 0.0075 | 0.0325 | 3.340 to 4.254 | 0.0163 to 0.0753 |
| Ca–Cl from 2.68 Å | 39 | 2.814 | 0.0209 | 0.0050 | 0.0157 | 2.681 to 3.338 | 0.0075 to 0.0676 |
| Ca–Cl from 3.56 Å | 1 | 3.563 | 0.0000 | 0.0125 | 0.0810 | 3.563 to 3.563 | 0.0810 to 0.0810 |

The atoms' vibrations in S6, where β is the reduced partition function ratio for a nominal isotope one unit heavier than the element's mean mass
| Element | Kinetic energy at 300 K (meV) | Mean force constant (N/m) | 1000 ln β per mass unit at 300 K | At 600 K |
| --- | --- | --- | --- | --- |
| O | 58.99 | 298 | 45.99 | 12.82 |
| Al | 53.59 | 357 | 20.48 | 5.58 |
| S | 44.23 | 147 | 6.37 | 1.67 |
| Cl | 40.71 | 55 | 2.04 | 0.52 |
| Ca | 41.62 | 93 | 2.68 | 0.68 |

Limits and warnings
The motion is harmonic, so the peaks are symmetric. These values have no error bar of their own.
For Cl in S6 48% of the rms force isn't harmonic at 600 K, so that element's motion is rough from there.
No separate long-range electric term is added to the phonons, so the splitting of longitudinal from transverse optical modes is missing at Γ and rough near it.
A shell ends at the widest gap in its distances that begins within 1.35 times the shortest. For loose contacts a small change of structure can move that end far, so their counts and means can't be compared between polymorphs. The Ca–O contacts stop at 3.925 Å, and the next is at 4.291 Å. The S–Cl contacts stop at 3.888 Å, and the next is at 4.082 Å. The Cl–Cl contacts stop at 4.254 Å, and the next is at 4.544 Å.

Wall time and hardware
The phonons, the pair distributions and the neutron spectra together, in the learned potential, for S6 (60 atoms in the cell): 37 s on one H100 and 20 CPU cores, both shared with up to five other calculations.
